# A search for the first decomposition for S39: TaVCu18As3PO24

Its self-consistent runs, the preliminary ones and those for corrections included. Energies and band edges depend on the cutoff and k-points, and different programs and functionals share no zero
| Program | Functional | Cutoff (eV) | Cell | Å³/atom | k-points | Energy (eV) | Pressure (GPa) | Largest force (eV/Å) |
| --- | --- | --- | --- | --- | --- | --- | --- | --- |
| VASP | r2scan+rvv10 (spin) | 500 | Cu2O2 | 10.677 | 42 | −35.73753 |  | 0.0055 |
| VASP | r2scan+rvv10 (spin) | 600 | Cu2O2 | 10.638 | 57 | −35.72753 | −0.049 | 0.0028 |
| VASP | r2scan+rvv10 | 500 | Cu2O2 | 10.638 | 86 | −35.61277 |  | 0.0047 |
| VASP | r2scan+rvv10 (spin) | 500 | Cu2O2 | 10.638 | 86 | −35.73979 |  | 0.0046 |
| VASP | r2scan+rvv10 (spin) | 500 | Cu2O2 | 10.638 | 86 | −35.78829 |  | 0.0045 |
| VASP | r2scan+rvv10 (spin) | 500 | Cu4O4 | 10.638 | 48 | −71.57899 |  | 0.0021 |
| VASP | r2scan+rvv10 (spin) | 500 | Cu4O4 | 10.638 | 48 | −71.57279 |  | 0.0023 |
| VASP | r2scan+rvv10 (spin) | 500 | Cu4O4 | 10.638 | 50 | −71.60525 |  | 0.1669 |
| VASP | r2scan+rvv10 (spin) | 500 | Cu2O2 | 10.638 | 95 | −35.73916 |  | 0.0037 |
| VASP | r2scan+rvv10 (spin) | 500 | Cu8O8 | 10.638 | 24 | −143.19536 |  | 0.0030 |
| VASP | r2scan+rvv10 (spin) | 500 | Cu4O4 | 10.638 | 44 | −71.63943 |  | 0.0031 |
| VASP | r2scan+rvv10 (spin) | 500 | Cu2O2 | 10.638 | 88 | −35.73871 |  | 0.0046 |
| VASP | r2scan+rvv10 (spin) | 600 | Cu4O4 | 10.655 | 21 | −71.61340 | 0.177 | 0.0060 |
| VASP | r2scan+rvv10 | 600 | Cu2O2 | 10.623 | 57 | −35.60779 | −0.073 | 0.0115 |
| VASP | r2scan+rvv10 (spin) | 600 | Cu4O4 | 10.655 | 58 | −71.61332 | −0.104 | 0.0072 |
| VASP | r2scan+rvv10 | 600 | Cu2O2 | 10.623 | 728 | −35.60753 | −0.034 | 0.0119 |
| VASP | r2scan+rvv10 (spin) | 500 | Cu6As4O16 | 11.381 | 10 | −241.52475 |  | 0.5068 |
| VASP | r2scan+rvv10 (spin) | 600 | Cu6As4O16 | 11.255 | 10 | −241.53754 | −0.020 | 0.0106 |
| VASP | r2scan+rvv10 (spin) | 600 | Cu6As4O16 | 11.255 | 34 | −241.53813 | −0.003 | 0.0109 |
| VASP | r2scan+rvv10 | 500 | Cu6As4O16 | 11.255 | 16 | −239.69889 |  | 0.5558 |
| VASP | r2scan+rvv10 (spin) | 500 | Cu6As4O16 | 11.255 | 16 | −241.58876 |  | 0.0208 |
| VASP | r2scan+rvv10 (spin) | 500 | Cu6As4O16 | 11.255 | 16 | −241.67878 |  | 0.1320 |
| VASP | r2scan+rvv10 (spin) | 500 | Cu6As4O16 | 11.255 | 16 | −241.62341 |  | 0.0661 |
| VASP | r2scan+rvv10 (spin) | 500 | Cu6As4O16 | 11.255 | 16 | −241.63753 |  | 0.1377 |
| VASP | r2scan+rvv10 (spin) | 600 | Cu6As4O16 | 11.255 | 30 | −241.62855 | 0.015 | 0.1420 |
| VASP | r2scan+rvv10 (spin) | 500 | V2Cu2O6 | 9.872 | 14 | −106.99961 |  | 0.2339 |
| VASP | r2scan+rvv10 | 600 | V2Cu2O6 | 9.734 | 14 | −107.05013 | 0.247 | 0.0099 |
| VASP | r2scan+rvv10 | 600 | V2Cu2O6 | 9.734 | 40 | −107.05053 | 0.063 | 0.0083 |
| VASP | r2scan+rvv10 (spin) | 500 | V2Cu2O6 | 9.734 | 18 | −107.01932 |  | 0.0176 |
| VASP | r2scan+rvv10 | 500 | V2Cu2O6 | 9.734 | 18 | −107.01932 |  | 0.0178 |
| VASP | r2scan+rvv10 (spin) | 500 | Ta2P2O10 | 11.914 | 8 | −216.38634 |  | 0.1196 |
| VASP | r2scan+rvv10 | 600 | Ta2P2O10 | 11.618 | 8 | −216.46230 | −0.025 | 0.0230 |
| VASP | r2scan+rvv10 | 600 | Ta2P2O10 | 11.618 | 26 | −216.46298 | −0.044 | 0.0224 |
| VASP | r2scan+rvv10 (spin) | 500 | As16O28 | 19.978 | 4 | −442.84928 |  | 0.2849 |
| VASP | r2scan+rvv10 | 600 | As16O28 | 15.166 | 3 | −444.49245 | 0.043 | 0.0236 |
| VASP | r2scan+rvv10 | 600 | As16O28 | 15.235 | 4 | −444.45177 | −0.057 | 0.0247 |
| VASP | r2scan+rvv10 | 600 | As16O28 | 15.235 | 14 | −444.45451 | −0.052 | 0.0249 |
| VASP | r2scan+rvv10 (spin) | 500 | As8O12 | 16.687 | 10 | −209.26788 |  | 0.1628 |
| VASP | r2scan+rvv10 | 600 | As8O12 | 15.282 | 7 | −209.41394 | −0.047 | 0.0164 |
| VASP | r2scan+rvv10 | 600 | As8O12 | 15.282 | 29 | −209.41318 | −0.088 | 0.0166 |
| VASP | r2scan+rvv10 (spin) | 500 | As8O12 | 17.206 | 8 | −209.15588 |  | 0.2022 |
| VASP | r2scan+rvv10 | 600 | As8O12 | 16.002 | 6 | −209.26083 | 0.016 | 0.0193 |
| VASP | r2scan+rvv10 | 600 | As8O12 | 16.002 | 25 | −209.26154 | 0.014 | 0.0185 |
| VASP | r2scan+rvv10 (spin) | 500 | As16O24 | 17.469 | 5 | −418.24224 |  | 0.2027 |
| VASP | r2scan+rvv10 | 600 | As16O24 | 16.032 | 4 | −418.52561 | −0.044 | 0.0150 |
| VASP | r2scan+rvv10 | 600 | As16O24 | 16.032 | 14 | −418.53004 | −0.065 | 0.0137 |
